# Inelastic neutron scattering: MnAsTe4F, polymorph S15

The nominal charges in MnAsTe4F are Mn +4, As +5, Te -2 and F -1.

Inelastic neutron scattering of polymorph S15: peaks of a powder's coherent one-phonon spectrum at 20 K, from the learned potential's phonons, averaged over Q from 2 to 10 1/Å
A peak is a bin, 0.67 meV wide, that stands over three combined standard errors above the dip between it and any higher one. The search starts after the first bin that lies wholly above 0.1 THz, and at most the ten highest are listed.
| Energy (meV) | THz | S (fm² per meV and atom) | Standard error of S over ten batches of directions |
| --- | --- | --- | --- |
| 5.7 | 1.38 | 0.2162 | ±0.0044 |
| 7.0 | 1.70 | 0.2339 | ±0.0045 |
| 13.1 | 3.16 | 0.0594 | ±0.0019 |
| 16.4 | 3.97 | 0.1165 | ±0.0024 |
| 17.8 | 4.30 | 0.1166 | ±0.0022 |
| 21.1 | 5.11 | 0.0821 | ±0.0015 |
| 24.5 | 5.92 | 0.0281 | ±0.0012 |
| 25.8 | 6.24 | 0.0524 | ±0.0018 |
| 36.5 | 8.83 | 0.0223 | ±0.0009 |
| 50.6 | 12.24 | 0.0339 | ±0.0009 |

Limits and warnings
The bars cover the sampling alone. Incoherent scattering, absorption, scattering by several phonons and the modes' widths are left out, as is which Q and E an instrument can reach.
In S15 44% of the rms force at 600 K isn't harmonic, so its values at that temperature and above are rough.
No separate long-range electric term is added to the phonons, so the splitting of longitudinal from transverse optical modes is missing at Γ and rough near it.
The potential has no spins, and magnetic scattering is left out.

Wall time and hardware
The phonons, the pair distributions and the neutron spectra together, in the learned potential, for S15 (14 atoms in the cell): 6 s on one H100 and 20 CPU cores, both shared with up to five other calculations.
